# Inelastic neutron scattering: Na4MnSiPt2Pb4CSeF36, polymorph S87

The nominal charges in Na4MnSiPt2Pb4CSeF36 are Na +1, Mn +4, Si +4, Pt +4, Pb +2, C +4, Se +4 and F -1.

Inelastic neutron scattering of polymorph S87: peaks of a powder's coherent one-phonon spectrum at 20 K, from the learned potential's phonons, averaged over Q from 2 to 10 1/Å
A peak is a bin, 1.30 meV wide, that stands over three combined standard errors above the dip between it and any higher one. The search starts after the first bin that lies wholly above 0.1 THz, and at most the ten highest are listed. The spectrum is highest at 2.0 meV, with S = 0.2766 ±0.0062, but that bin doesn't pass this test, so the table omits it.
| Energy (meV) | THz | S (fm² per meV and atom) | Standard error of S over ten batches of directions |
| --- | --- | --- | --- |
| 21.5 | 5.19 | 0.0465 | ±0.0004 |
| 26.7 | 6.45 | 0.0552 | ±0.0007 |
| 31.9 | 7.71 | 0.0581 | ±0.0008 |
| 35.8 | 8.65 | 0.0576 | ±0.0006 |
| 47.5 | 11.48 | 0.0123 | ±0.0002 |
| 52.7 | 12.74 | 0.0175 | ±0.0003 |
| 55.3 | 13.37 | 0.0141 | ±0.0002 |
| 61.8 | 14.94 | 0.0241 | ±0.0004 |
| 74.8 | 18.09 | 0.0198 | ±0.0002 |
| 78.7 | 19.03 | 0.0193 | ±0.0002 |

Limits and warnings
The bars cover the sampling alone. Incoherent scattering, absorption, scattering by several phonons and the modes' widths are left out, as is which Q and E an instrument can reach.
With the force constants interpolated between the supercell's own wave vectors, S87 has imaginary modes down to 0.31i THz, which are left out of any sum that meets them. At q = (1/2, 0, 0) in the conventional cell's reciprocal axes, interpolation gives 0.31i THz, and a supercell that holds that wave vector gives 0.30i THz. So the potential has a weak instability there, and values that hang on the lowest modes are unsure.
In S87 86% of the rms force at 300 K isn't harmonic, so its values at that temperature and above are rough.
For F in S87 49% of the rms force isn't harmonic at 100 K, so that element's motion is rough from there.
No separate long-range electric term is added to the phonons, so the splitting of longitudinal from transverse optical modes is missing at Γ and rough near it.
The potential has no spins, and magnetic scattering is left out.

Wall time and hardware
The phonons, the pair distributions and the neutron spectra together, in the learned potential, for S87 (50 atoms in the cell): 107 s on one H100 and 20 CPU cores, both shared with up to five other calculations.
